# A search for the first reaction for F1-1: TbNd2Zr3

Its self-consistent runs, the preliminary ones and those for corrections included. Energies and band edges depend on the cutoff and k-points, and different programs and functionals share no zero
| Program | Functional | Cutoff (eV) | Cell | Å³/atom | k-points | Energy (eV) | Pressure (GPa) | Largest force (eV/Å) |
| --- | --- | --- | --- | --- | --- | --- | --- | --- |
| VASP | r2scan+rvv10 (spin, 4f in the core) | 500 | Tb1Nd8 | 34.967 | 8 | −264.50279 |  | 0.0492 |
| VASP | r2scan+rvv10 (spin, 4f in the core) | 600 | Tb1Nd8 | 34.560 | 8 | −264.50889 | −0.003 | 0.0055 |
| VASP | r2scan+rvv10 (4f in the core) | 500 | Tb1Nd8 | 34.560 | 15 | −264.33117 |  | 0.0587 |
| VASP | r2scan+rvv10 (spin, 4f in the core) | 500 | Tb1Nd8 | 34.560 | 15 | −264.33219 |  | 0.0523 |
| VASP | r2scan+rvv10 (spin, 4f in the core) | 600 | Tb1Nd8 | 34.560 | 26 | −264.38518 | −0.084 | 0.0529 |
| VASP | r2scan+rvv10 (spin, 4f in the core) | 500 | Tb5Nd7 | 34.460 | 9 | −359.24343 |  | 0.0479 |
| VASP | r2scan+rvv10 (4f in the core) | 600 | Tb5Nd7 | 33.333 | 11 | −359.28513 | 0.020 | 0.0046 |
| VASP | r2scan+rvv10 (spin, 4f in the core) | 500 | Tb5Nd7 | 33.333 | 25 | −359.14682 |  | 0.0396 |
| VASP | r2scan+rvv10 (4f in the core) | 500 | Tb5Nd7 | 33.333 | 25 | −359.14659 |  | 0.0388 |
| VASP | r2scan+rvv10 (4f in the core) | 600 | Tb5Nd7 | 33.333 | 40 | −359.18298 | 0.157 | 0.0332 |
| VASP | r2scan+rvv10 (spin, 4f in the core) | 500 | Tb3Nd13 | 34.198 | 5 | −472.63748 |  | 0.0414 |
| VASP | r2scan+rvv10 (spin, 4f in the core) | 600 | Tb3Nd13 | 34.151 | 8 | −472.24263 | 0.000 | 0.0009 |
| VASP | r2scan+rvv10 (spin, 4f in the core) | 600 | Tb3Nd13 | 34.150 | 8 | −472.24263 | 0.000 | 0.0010 |
| VASP | r2scan+rvv10 (spin, 4f in the core) | 500 | Tb3Nd13 | 34.151 | 16 | −472.17029 |  | 0.0140 |
| VASP | r2scan+rvv10 (4f in the core) | 500 | Tb3Nd13 | 34.151 | 16 | −472.17028 |  | 0.0143 |
| VASP | r2scan+rvv10 (4f in the core) | 600 | Tb3Nd13 | 34.151 | 26 | −472.18714 | 0.012 | 0.0127 |
| VASP | r2scan+rvv10 (spin, 4f in the core) | 500 | Tb6Nd2 | 33.653 | 9 | −244.20266 |  | 0.0278 |
| VASP | r2scan+rvv10 (spin, 4f in the core) | 600 | Tb6Nd2 | 33.197 | 9 | −244.21364 | −0.015 | 0.0052 |
| VASP | r2scan+rvv10 (4f in the core) | 500 | Tb6Nd2 | 33.197 | 20 | −244.10995 |  | 0.0525 |
| VASP | r2scan+rvv10 (spin, 4f in the core) | 500 | Tb6Nd2 | 33.197 | 20 | −244.21945 |  | 0.0211 |
| VASP | r2scan+rvv10 (spin, 4f in the core) | 500 | Tb6Nd2 | 33.197 | 20 | −244.13567 |  | 0.0550 |
| VASP | r2scan+rvv10 (spin, 4f in the core) | 500 | Tb6Nd2 | 33.197 | 20 | −244.21945 |  | 0.0213 |
| VASP | r2scan+rvv10 (spin, 4f in the core) | 500 | Tb6Nd2 | 33.197 | 20 | −244.13568 |  | 0.0550 |
| VASP | r2scan+rvv10 (spin, 4f in the core) | 500 | Tb12Nd4 | 33.197 | 12 | −488.52654 |  | 0.0329 |
| VASP | r2scan+rvv10 (spin, 4f in the core) | 600 | Tb12Nd4 | 33.343 | 6 | −488.59643 | −0.011 | 0.0176 |
| VASP | r2scan+rvv10 (spin, 4f in the core) | 600 | Tb12Nd4 | 33.343 | 24 | −488.51186 | −0.089 | 0.0255 |
| VASP | r2scan+rvv10 (spin, 4f in the core) | 500 | Tb2Nd10 | 34.778 | 6 | −353.78367 |  | 0.0848 |
| VASP | r2scan+rvv10 (spin, 4f in the core) | 600 | Tb2Nd10 | 34.273 | 10 | −353.72124 | 0.000 | 0.0048 |
| VASP | r2scan+rvv10 (spin, 4f in the core) | 600 | Tb2Nd10 | 34.449 | 10 | −353.77893 | −0.024 | 0.0106 |
| VASP | r2scan+rvv10 (4f in the core) | 500 | Tb2Nd10 | 34.449 | 18 | −353.70486 |  | 0.0504 |
| VASP | r2scan+rvv10 (spin, 4f in the core) | 500 | Tb2Nd10 | 34.449 | 18 | −353.70484 |  | 0.0504 |
| VASP | r2scan+rvv10 (spin, 4f in the core) | 500 | Tb2Nd10 | 34.449 | 18 | −353.74532 |  | 0.0330 |
| VASP | r2scan+rvv10 (spin, 4f in the core) | 500 | Tb2Nd10 | 34.449 | 18 | −353.70487 |  | 0.0502 |
| VASP | r2scan+rvv10 (spin, 4f in the core) | 500 | Tb2Nd10 | 34.449 | 18 | −353.70479 |  | 0.0517 |
| VASP | r2scan+rvv10 (spin, 4f in the core) | 500 | Tb2Nd10 | 34.449 | 18 | −353.70485 |  | 0.0503 |
| VASP | r2scan+rvv10 (spin, 4f in the core) | 500 | Tb4Nd20 | 34.449 | 15 | −707.42493 |  | 0.0538 |
| VASP | r2scan+rvv10 (spin, 4f in the core) | 500 | Tb2Nd10 | 34.449 | 24 | −353.71239 |  | 0.0535 |
| VASP | r2scan+rvv10 (spin, 4f in the core) | 500 | Tb2Nd10 | 34.449 | 24 | −353.73114 |  | 0.0372 |
| VASP | r2scan+rvv10 (spin, 4f in the core) | 500 | Tb4Nd20 | 34.449 | 12 | −707.37383 |  | 0.0550 |
| VASP | r2scan+rvv10 (spin, 4f in the core) | 500 | Tb2Nd10 | 34.449 | 20 | −353.68647 |  | 0.0549 |
| VASP | r2scan+rvv10 (spin, 4f in the core) | 500 | Tb2Nd10 | 34.449 | 20 | −353.68650 |  | 0.0550 |
| VASP | r2scan+rvv10 (spin, 4f in the core) | 600 | Tb2Nd10 | 34.449 | 30 | −353.69362 | −0.186 | 0.0550 |
| VASP | r2scan+rvv10 (spin, 4f in the core) | 600 | Tb2Nd10 | 34.449 | 30 | −353.73825 | −0.004 | 0.0226 |
| VASP | r2scan+rvv10 (spin, 4f in the core) | 500 | Tb1Nd1 | 34.390 | 15 | −60.11296 |  | 0.0000 |
| VASP | r2scan+rvv10 (spin, 4f in the core) | 600 | Tb1Nd1 | 34.273 | 30 | −60.12949 | −0.005 | 0.0000 |
| VASP | r2scan+rvv10 (4f in the core) | 500 | Tb1Nd1 | 34.273 | 64 | −60.10713 |  | 0.0000 |
| VASP | r2scan+rvv10 (spin, 4f in the core) | 500 | Tb1Nd1 | 34.273 | 64 | −60.12285 |  | 0.0000 |
| VASP | r2scan+rvv10 (spin, 4f in the core) | 500 | Tb1Nd1 | 34.273 | 64 | −60.11855 |  | 0.0000 |
| VASP | r2scan+rvv10 (spin, 4f in the core) | 500 | Tb2Nd2 | 34.273 | 80 | −120.21285 |  | 0.0001 |
| VASP | r2scan+rvv10 (spin, 4f in the core) | 500 | Tb1Nd1 | 34.273 | 64 | −60.12051 |  | 0.0000 |
| VASP | r2scan+rvv10 (spin, 4f in the core) | 500 | Tb2Nd2 | 34.273 | 58 | −120.28345 |  | 0.0010 |
| VASP | r2scan+rvv10 (spin, 4f in the core) | 500 | Tb1Nd1 | 34.273 | 80 | −60.12401 |  | 0.0000 |
| VASP | r2scan+rvv10 (spin, 4f in the core) | 600 | Tb2Nd2 | 34.273 | 119 | −120.28270 | −0.195 | 0.0032 |
| VASP | r2scan+rvv10 (spin, 4f in the core) | 500 | Nd2Tb1 | 34.304 | 12 | −89.23130 |  | 0.2008 |
| VASP | r2scan+rvv10 (spin, 4f in the core) | 600 | Nd2Tb1 | 33.743 | 14 | −89.34825 | −0.018 | 0.0327 |
| VASP | r2scan+rvv10 (4f in the core) | 500 | Nd2Tb1 | 33.743 | 30 | −89.28115 |  | 0.1389 |
| VASP | r2scan+rvv10 (spin, 4f in the core) | 500 | Nd2Tb1 | 33.743 | 30 | −89.28130 |  | 0.1381 |
| VASP | r2scan+rvv10 (spin, 4f in the core) | 500 | Nd2Tb1 | 33.743 | 30 | −89.28405 |  | 0.1096 |
| VASP | r2scan+rvv10 (spin, 4f in the core) | 500 | Nd4Tb2 | 33.743 | 36 | −178.59662 |  | 0.1218 |
| VASP | r2scan+rvv10 (spin, 4f in the core) | 500 | Nd2Tb1 | 33.743 | 38 | −89.29886 |  | 0.1145 |
| VASP | r2scan+rvv10 (spin, 4f in the core) | 500 | Nd2Tb1 | 33.743 | 38 | −89.30015 |  | 0.0922 |
| VASP | r2scan+rvv10 (spin, 4f in the core) | 500 | Nd4Tb2 | 33.743 | 25 | −178.58946 |  | 0.1802 |
| VASP | r2scan+rvv10 (spin, 4f in the core) | 500 | Nd2Tb1 | 33.743 | 35 | −89.30651 |  | 0.0416 |
| VASP | r2scan+rvv10 (spin, 4f in the core) | 600 | Nd2Tb1 | 33.743 | 108 | −89.30093 | 0.052 | 0.1225 |
| VASP | r2scan+rvv10 (spin, 4f in the core) | 600 | Nd2Tb1 | 33.743 | 108 | −89.30367 | 0.301 | 0.0301 |
| VASP | r2scan+rvv10 (spin, 4f in the core) | 500 | Tb1Nd7 | 34.782 | 3 | −235.44399 |  | 0.0000 |
| VASP | r2scan+rvv10 (spin, 4f in the core) | 600 | Tb1Nd7 | 34.454 | 4 | −235.32150 | −0.001 | 0.0000 |
| VASP | r2scan+rvv10 (spin, 4f in the core) | 600 | Tb1Nd7 | 34.454 | 4 | −235.32150 | −0.005 | 0.0000 |
| VASP | r2scan+rvv10 (spin, 4f in the core) | 500 | Tb1Nd7 | 34.454 | 10 | −235.26242 |  | 0.0000 |
| VASP | r2scan+rvv10 (4f in the core) | 500 | Tb1Nd7 | 34.454 | 10 | −235.26242 |  | 0.0000 |
| VASP | r2scan+rvv10 (4f in the core) | 600 | Tb1Nd7 | 34.454 | 16 | −235.21405 | −0.105 | 0.0000 |
| VASP | r2scan+rvv10 (spin, 4f in the core) | 500 | Tb7Nd5 | 34.089 | 9 | −362.80239 |  | 0.0474 |
| VASP | r2scan+rvv10 (4f in the core) | 600 | Tb7Nd5 | 32.731 | 11 | −362.90263 | 0.022 | 0.0030 |
| VASP | r2scan+rvv10 (spin, 4f in the core) | 500 | Tb7Nd5 | 32.731 | 25 | −362.74998 |  | 0.0379 |
| VASP | r2scan+rvv10 (4f in the core) | 500 | Tb7Nd5 | 32.731 | 25 | −362.74972 |  | 0.0389 |
| VASP | r2scan+rvv10 (4f in the core) | 600 | Tb7Nd5 | 32.731 | 40 | −362.77552 | 0.185 | 0.0336 |
| VASP | r2scan+rvv10 (spin, 4f in the core) | 500 | Tb2Nd7 | 34.666 | 6 | −266.13820 |  | 0.0591 |
| VASP | r2scan+rvv10 (spin, 4f in the core) | 600 | Tb2Nd7 | 34.193 | 8 | −266.26332 | −0.019 | 0.0044 |
| VASP | r2scan+rvv10 (spin, 4f in the core) | 500 | Tb2Nd7 | 34.193 | 16 | −266.11223 |  | 0.0231 |
| VASP | r2scan+rvv10 (4f in the core) | 500 | Tb2Nd7 | 34.193 | 16 | −266.11223 |  | 0.0232 |
| VASP | r2scan+rvv10 (4f in the core) | 600 | Tb2Nd7 | 34.193 | 32 | −266.15803 | −0.094 | 0.0368 |
| VASP | r2scan+rvv10 (spin, 4f in the core) | 500 | Tb3Nd4 | 34.207 | 9 | −209.43645 |  | 0.0496 |
| VASP | r2scan+rvv10 (4f in the core) | 600 | Tb3Nd4 | 33.450 | 14 | −209.59097 | 0.001 | 0.0031 |
| VASP | r2scan+rvv10 (spin, 4f in the core) | 500 | Tb3Nd4 | 33.450 | 27 | −209.55103 |  | 0.0735 |
| VASP | r2scan+rvv10 (4f in the core) | 500 | Tb3Nd4 | 33.450 | 27 | −209.55103 |  | 0.0739 |
| VASP | r2scan+rvv10 (4f in the core) | 600 | Tb3Nd4 | 33.450 | 47 | −209.55346 | −0.075 | 0.0552 |
| VASP | r2scan+rvv10 (spin, 4f in the core) | 500 | Tb3 | 33.575 | 10 | −92.89782 |  | 0.0055 |
| VASP | r2scan+rvv10 (spin, 4f in the core) | 600 | Tb3 | 31.987 | 14 | −92.92349 | 0.058 | 0.0089 |
| VASP | r2scan+rvv10 (4f in the core) | 500 | Tb3 | 31.987 | 42 | −92.92407 |  | 0.0731 |
| VASP | r2scan+rvv10 (spin, 4f in the core) | 500 | Tb3 | 31.987 | 42 | −92.92467 |  | 0.0617 |
| VASP | r2scan+rvv10 (spin, 4f in the core) | 500 | Tb3 | 31.987 | 42 | −92.98747 |  | 0.1335 |
| VASP | r2scan+rvv10 (spin, 4f in the core) | 500 | Tb6 | 31.987 | 64 | −185.84871 |  | 0.0622 |
| VASP | r2scan+rvv10 (spin, 4f in the core) | 500 | Tb3 | 31.987 | 48 | −92.92672 |  | 0.0526 |
| VASP | r2scan+rvv10 (spin, 4f in the core) | 600 | Tb3 | 32.357 | 14 | −92.96493 | −0.014 | 0.0030 |
| VASP | r2scan+rvv10 (spin, 4f in the core) | 600 | Tb3 | 32.357 | 130 | −92.99120 | −0.171 | 0.0030 |
| VASP | r2scan+rvv10 | 600 | O1H2 | 650.000 | 1 | −15.06426 | −0.002 | 0.0012 |
| VASP | r2scan+rvv10 | 600 | O1H2 | 650.000 | 1 | −15.06427 | −0.002 | 0.0012 |
| VASP | r2scan+rvv10 (spin) | 500 | H24O12 | 7.553 | 6 | −189.25167 |  | 0.1471 |
| VASP | r2scan+rvv10 | 600 | H24O12 | 7.623 | 6 | −189.36414 | 0.038 | 0.0126 |
| VASP | r2scan+rvv10 | 600 | H24O12 | 7.623 | 16 | −189.36338 | −0.244 | 0.0133 |
| VASP | r2scan+rvv10 (spin) | 500 | H24O12 | 7.799 | 6 | −189.14530 |  | 0.1302 |
| VASP | r2scan+rvv10 | 600 | H24O12 | 7.701 | 6 | −189.29033 | 0.054 | 0.0072 |
| VASP | r2scan+rvv10 | 600 | H24O12 | 7.701 | 18 | −189.29000 | −0.189 | 0.0077 |
| VASP | r2scan+rvv10 (spin) | 500 | H8O4 | 6.227 | 12 | −63.04217 |  | 0.1829 |
| VASP | r2scan+rvv10 | 600 | H8O4 | 6.065 | 12 | −63.09342 | 0.128 | 0.0228 |
| VASP | r2scan+rvv10 | 600 | H8O4 | 6.065 | 40 | −63.09322 | −0.156 | 0.0229 |
| VASP | r2scan+rvv10 (spin, 4f in the core) | 500 | Tb1H2 | 11.857 | 10 | −40.22032 |  | 0.0000 |
| VASP | r2scan+rvv10 (spin, 4f in the core) | 600 | Tb1H2 | 11.773 | 16 | −40.27042 | −0.031 | 0.0000 |
| VASP | r2scan+rvv10 (spin, 4f in the core) | 600 | Tb1H2 | 11.772 | 16 | −40.27042 | −0.029 | 0.0000 |
| VASP | r2scan+rvv10 (spin, 4f in the core) | 500 | Tb1H2 | 11.773 | 35 | −40.25922 |  | 0.0000 |
| VASP | r2scan+rvv10 (4f in the core) | 500 | Tb1H2 | 11.773 | 35 | −40.25894 |  | 0.0000 |
| VASP | r2scan+rvv10 (4f in the core) | 600 | Tb1H2 | 11.773 | 120 | −40.26858 | −0.001 | 0.0000 |
| VASP | r2scan+rvv10 (spin, 4f in the core) | 500 | Tb16O24 | 15.311 | 3 | −790.82660 |  | 0.0191 |
| VASP | r2scan+rvv10 (4f in the core) | 600 | Tb16O24 | 15.068 | 3 | −790.87116 | 0.133 | 0.0061 |
| VASP | r2scan+rvv10 (4f in the core) | 600 | Tb16O24 | 15.068 | 7 | −790.87164 | 0.130 | 0.0061 |
| VASP | r2scan+rvv10 (spin, 4f in the core) | 500 | Tb2Nd1 | 34.115 | 10 | −91.16149 |  | 0.0046 |
| VASP | r2scan+rvv10 (spin, 4f in the core) | 600 | Tb2Nd1 | 33.024 | 14 | −91.13575 | 0.019 | 0.0012 |
| VASP | r2scan+rvv10 (4f in the core) | 500 | Tb2Nd1 | 33.024 | 42 | −91.16590 |  | 0.0692 |
| VASP | r2scan+rvv10 (spin, 4f in the core) | 500 | Tb2Nd1 | 33.024 | 42 | −91.16641 |  | 0.0494 |
| VASP | r2scan+rvv10 (spin, 4f in the core) | 500 | Tb2Nd1 | 33.024 | 42 | −91.19931 |  | 0.0978 |
| VASP | r2scan+rvv10 (spin, 4f in the core) | 500 | Tb4Nd2 | 33.024 | 64 | −182.32557 |  | 0.0634 |
| VASP | r2scan+rvv10 (spin, 4f in the core) | 500 | Tb2Nd1 | 33.024 | 48 | −91.16505 |  | 0.0419 |
| VASP | r2scan+rvv10 (spin, 4f in the core) | 600 | Tb2Nd1 | 33.024 | 130 | −91.19545 | 0.090 | 0.0882 |
| VASP | r2scan+rvv10 (spin, 4f in the core) | 500 | Tb3Nd7 | 34.630 | 6 | −296.94693 |  | 0.0379 |
| VASP | r2scan+rvv10 (spin, 4f in the core) | 600 | Tb3Nd7 | 33.898 | 9 | −297.10919 | −0.010 | 0.0081 |
| VASP | r2scan+rvv10 (4f in the core) | 500 | Tb3Nd7 | 33.898 | 25 | −297.08391 |  | 0.0439 |
| VASP | r2scan+rvv10 (spin, 4f in the core) | 500 | Tb3Nd7 | 33.898 | 25 | −297.08408 |  | 0.0437 |
| VASP | r2scan+rvv10 (spin, 4f in the core) | 500 | Tb3Nd7 | 33.898 | 25 | −297.08404 |  | 0.0436 |
| VASP | r2scan+rvv10 (spin, 4f in the core) | 600 | Tb3Nd7 | 33.898 | 50 | −297.09573 | −0.086 | 0.0476 |
| VASP | r2scan+rvv10 (spin, 4f in the core) | 600 | Tb3Nd7 | 33.898 | 50 | −297.09549 | −0.084 | 0.0470 |
| VASP | r2scan+rvv10 (spin, 4f in the core) | 500 | Tb3Nd5 | 34.416 | 8 | −238.83495 |  | 0.0362 |
| VASP | r2scan+rvv10 (4f in the core) | 600 | Tb3Nd5 | 33.428 | 12 | −238.72810 | 0.029 | 0.0012 |
| VASP | r2scan+rvv10 (spin, 4f in the core) | 500 | Tb3Nd5 | 33.428 | 27 | −238.74357 |  | 0.0198 |
| VASP | r2scan+rvv10 (4f in the core) | 500 | Tb3Nd5 | 33.428 | 27 | −238.74357 |  | 0.0197 |
| VASP | r2scan+rvv10 (4f in the core) | 600 | Tb3Nd5 | 33.428 | 42 | −238.74026 | 0.162 | 0.0064 |
| VASP | r2scan+rvv10 (spin, 4f in the core) | 500 | Tb1Nd4 | 34.670 | 5 | −147.52818 |  | 0.1782 |
| VASP | r2scan+rvv10 (spin, 4f in the core) | 600 | Tb1Nd4 | 34.239 | 8 | −147.66953 | −0.007 | 0.0081 |
| VASP | r2scan+rvv10 (spin, 4f in the core) | 600 | Tb1Nd4 | 34.549 | 8 | −147.75249 | −0.003 | 0.0048 |
| VASP | r2scan+rvv10 (4f in the core) | 500 | Tb1Nd4 | 34.549 | 21 | −147.64801 |  | 0.0338 |
| VASP | r2scan+rvv10 (spin, 4f in the core) | 500 | Tb1Nd4 | 34.549 | 21 | −147.64801 |  | 0.0328 |
| VASP | r2scan+rvv10 (spin, 4f in the core) | 500 | Tb1Nd4 | 34.549 | 21 | −147.70384 |  | 0.0222 |
| VASP | r2scan+rvv10 (spin, 4f in the core) | 500 | Tb2Nd8 | 34.549 | 31 | −295.37986 |  | 0.0496 |
| VASP | r2scan+rvv10 (spin, 4f in the core) | 500 | Tb1Nd4 | 34.549 | 28 | −147.68976 |  | 0.0495 |
| VASP | r2scan+rvv10 (spin, 4f in the core) | 500 | Tb2Nd8 | 34.549 | 14 | −295.38000 |  | 0.0498 |
| VASP | r2scan+rvv10 (spin, 4f in the core) | 600 | Tb1Nd4 | 34.549 | 33 | −147.67693 | −0.363 | 0.0485 |
| VASP | r2scan+rvv10 (spin, 4f in the core) | 600 | Tb1Nd4 | 34.549 | 33 | −147.71798 | 0.045 | 0.0100 |
| VASP | r2scan+rvv10 (spin, 4f in the core) | 500 | Tb4Nd5 | 34.019 | 8 | −269.79517 |  | 0.0359 |
| VASP | r2scan+rvv10 (4f in the core) | 600 | Tb4Nd5 | 33.337 | 8 | −269.81113 | 0.001 | 0.0061 |
| VASP | r2scan+rvv10 (spin, 4f in the core) | 500 | Tb4Nd5 | 33.337 | 15 | −269.65426 |  | 0.0452 |
| VASP | r2scan+rvv10 (4f in the core) | 500 | Tb4Nd5 | 33.337 | 15 | −269.65427 |  | 0.0453 |
| VASP | r2scan+rvv10 (4f in the core) | 600 | Tb4Nd5 | 33.337 | 26 | −269.67878 | 0.019 | 0.0416 |
| VASP | r2scan+rvv10 (spin, 4f in the core) | 500 | Nd3Tb1 | 35.229 | 10 | −118.46299 |  | 0.0285 |
| VASP | r2scan+rvv10 (spin, 4f in the core) | 600 | Nd3Tb1 | 33.890 | 14 | −118.63113 | −0.020 | 0.0019 |
| VASP | r2scan+rvv10 (spin, 4f in the core) | 600 | Nd3Tb1 | 33.889 | 14 | −118.63113 | −0.019 | 0.0018 |
| VASP | r2scan+rvv10 (spin, 4f in the core) | 500 | Nd3Tb1 | 33.890 | 24 | −118.56615 |  | 0.0084 |
| VASP | r2scan+rvv10 (4f in the core) | 500 | Nd3Tb1 | 33.890 | 24 | −118.56615 |  | 0.0086 |
| VASP | r2scan+rvv10 (4f in the core) | 600 | Nd3Tb1 | 33.890 | 81 | −118.56179 | 0.056 | 0.0001 |
| VASP | r2scan+rvv10 (spin, 4f in the core) | 500 | Tb7Nd3 | 33.469 | 6 | −303.98750 |  | 0.0613 |
| VASP | r2scan+rvv10 (spin, 4f in the core) | 600 | Tb7Nd3 | 32.596 | 9 | −304.19622 | 0.007 | 0.0044 |
| VASP | r2scan+rvv10 (spin, 4f in the core) | 600 | Tb7Nd3 | 32.700 | 9 | −304.20073 | 0.005 | 0.0031 |
| VASP | r2scan+rvv10 (4f in the core) | 500 | Tb7Nd3 | 32.700 | 25 | −304.15790 |  | 0.0395 |
| VASP | r2scan+rvv10 (spin, 4f in the core) | 500 | Tb7Nd3 | 32.700 | 25 | −304.15817 |  | 0.0388 |
| VASP | r2scan+rvv10 (spin, 4f in the core) | 500 | Tb7Nd3 | 32.700 | 25 | −304.16063 |  | 0.0267 |
| VASP | r2scan+rvv10 (spin, 4f in the core) | 600 | Tb7Nd3 | 32.700 | 50 | −304.16512 | −0.150 | 0.0266 |
| VASP | r2scan+rvv10 (spin, 4f in the core) | 500 | Tb3Nd2 | 33.660 | 13 | −151.18048 |  | 0.0413 |
| VASP | r2scan+rvv10 (4f in the core) | 600 | Tb3Nd2 | 32.956 | 15 | −151.20361 | 0.005 | 0.0027 |
| VASP | r2scan+rvv10 (spin, 4f in the core) | 500 | Tb3Nd2 | 32.956 | 46 | −151.19905 |  | 0.0238 |
| VASP | r2scan+rvv10 (4f in the core) | 500 | Tb3Nd2 | 32.956 | 46 | −151.19905 |  | 0.0244 |
| VASP | r2scan+rvv10 (4f in the core) | 600 | Tb3Nd2 | 32.956 | 82 | −151.19825 | −0.110 | 0.0176 |
